# More states and competing phases in DFT: CaAlSClO

DFT here is VASP in r²SCAN+rVV10.

CaAl2S4, as DFT relaxed it:
Fddd (origin choice 1); a 12.045, b 19.965, c 20.047, α 90.0, β 90.0, γ 90.0
Ca 16g 0.250 0.250 0.998
Ca 8b 0.250 0.250 0.750
Ca 8a 0.250 0.750 0.750
Al 32h 0.502 0.364 0.874
Al 32h 0.459 0.179 0.875
S 32h 0.361 0.795 0.876
S 32h 0.124 0.625 0.540
S 32h 0.874 0.875 0.540
S 32h 0.122 0.219 0.874
Ca has 8 S at 2.99–3.04 Å; Al has 4 S at 2.23–2.27 Å.

The relaxation of CaAl2S4 on the coarser k-mesh, printed by the script:
step   energy/eV  volume/Å³  force/(eV/Å)  pressure/GPa  cycles
   1  -543.05846   1229.833        0.0756        -0.899       9
   2  -543.13114   1205.391        0.0783         0.028      10
   3  -543.14008   1205.198        0.0105         0.073       9

VASP's OSZICAR for CaAl2S4, on the final 3×3×3 k-mesh:
       N       E                     dE             d eps       ncg     rms          rms(c)
DAV:   1    -0.543076955647E+03   -0.54308E+03   -0.12372E+01  4755   0.901E+00    0.701E+00
DAV:   2    -0.543140686365E+03   -0.63731E-01   -0.93674E-01  6315   0.356E+00    0.644E+00
DAV:   3    -0.543137667083E+03    0.30193E-02   -0.57266E-02  6135   0.793E-01    0.376E+00
DAV:   4    -0.543140258024E+03   -0.25909E-02   -0.12783E-02  5850   0.312E-01    0.263E-01
DAV:   5    -0.543140559940E+03   -0.30192E-03   -0.10055E-03  5655   0.136E-01    0.143E-01
DAV:   6    -0.543140775907E+03   -0.21597E-03   -0.12590E-04  5010   0.327E-02    0.836E-02
DAV:   7    -0.543140772986E+03    0.29211E-05   -0.12488E-05  3600   0.162E-02
   1 F= -.54314077E+03 E0= -.54314077E+03  d E =-.212667E-22

S, as DFT relaxed it:
Fddd (origin choice 1); a 10.339, b 12.678, c 24.396, α 90.0, β 90.0, γ 90.0
S 32h 0.230 0.671 0.824
S 32h 0.581 0.141 0.878
S 32h 0.659 0.091 0.951
S 32h 0.160 0.215 0.505
S–S contacts of 2.05–2.06 Å.

The relaxation of S on the coarser k-mesh, printed by the script:
step   energy/eV  volume/Å³  force/(eV/Å)  pressure/GPa  cycles
   1  -249.81132    952.015        0.0901        -0.701       8
   2  -249.91486    933.099        0.0936        -0.644       9
   3  -250.08157    902.237        0.0889        -0.557      10
   4  -250.23439    870.707        0.0767        -0.419      10
   5  -250.34891     839.87        0.0656        -0.227      10
   6  -250.40536    812.255        0.0423        -0.002      10
   7  -250.41204    799.455        0.0044         0.097       9

VASP's OSZICAR for S, on the final 5×5×3 k-mesh:
       N       E                     dE             d eps       ncg     rms          rms(c)
DAV:   1    -0.250441521162E+03   -0.25044E+03   -0.55680E+00  6710   0.707E+00    0.424E+00
DAV:   2    -0.250414058969E+03    0.27462E-01   -0.17730E-01  7830   0.122E+00    0.280E+00
DAV:   3    -0.250413425925E+03    0.63304E-03   -0.94324E-02  7320   0.704E-01    0.255E-01
DAV:   4    -0.250411900205E+03    0.15257E-02   -0.15142E-02  7100   0.293E-01    0.192E-01
DAV:   5    -0.250411938177E+03   -0.37972E-04   -0.11710E-03  8385   0.803E-02    0.122E-01
DAV:   6    -0.250411937921E+03    0.25604E-06   -0.12554E-04  7440   0.292E-02    0.391E-02
DAV:   7    -0.250411953214E+03   -0.15293E-04   -0.31949E-05  6365   0.151E-02    0.146E-02
DAV:   8    -0.250411951570E+03    0.16443E-05   -0.43151E-06  3760   0.617E-03
   1 F= -.25041195E+03 E0= -.25041195E+03  d E =-.376522E-11

CaCl2, as DFT relaxed it:
Pnnm; a 6.161, b 6.456, c 4.121, α 90.0, β 90.0, γ 90.0
Ca 2a 0.500 0.500 0.500
Cl 4g 0.763 0.160 0.500
Ca has 6 Cl at 2.73 Å.

The relaxation of CaCl2 on the coarser k-mesh, printed by the script:
step  energy/eV  volume/Å³  force/(eV/Å)  pressure/GPa  cycles
   1  -63.01121    170.671         0.012        -0.782       7
   2  -63.02443    167.278        0.0169        -0.189      11
   3  -63.03375    164.061        0.0095         0.109      13
   4  -63.03354    163.362        0.0132         0.033      13
   5  -63.03417    163.932         0.003         0.059      11

VASP's OSZICAR for CaCl2, on the final 6×4×4 k-mesh:
       N       E                     dE             d eps       ncg     rms          rms(c)
DAV:   1    -0.630668337734E+02   -0.63067E+02   -0.16823E+00  3200   0.729E+00    0.218E+00
DAV:   2    -0.630387283201E+02    0.28105E-01   -0.82902E-02  4664   0.275E+00    0.175E+00
DAV:   3    -0.630351180068E+02    0.36103E-02   -0.39269E-02  4520   0.748E-01    0.305E-01
DAV:   4    -0.630346391369E+02    0.47887E-03   -0.43669E-03  4488   0.395E-01    0.359E-01
DAV:   5    -0.630346784776E+02   -0.39341E-04   -0.29883E-04  4872   0.105E-01    0.239E-01
DAV:   6    -0.630346258457E+02    0.52632E-04   -0.25148E-04  4096   0.662E-02    0.277E-02
DAV:   7    -0.630346264720E+02   -0.62630E-06   -0.11418E-05  3456   0.205E-02
   1 F= -.63034626E+02 E0= -.63034626E+02  d E =-.356481E-30

Ca2SCl2, as DFT relaxed it:
C2/m; a 7.013, b 4.050, c 8.949, α 90.0, β 90.1, γ 90.0
Ca 4i 0.833 0.000 0.317
S 2d 0.500 0.000 0.500
Cl 4i 0.166 0.000 0.161
Ca has 6 S/Cl at 2.72–2.85 Å.

The relaxation of Ca2SCl2 on the coarser k-mesh, printed by the script:
step  energy/eV  volume/Å³  force/(eV/Å)  pressure/GPa  cycles
   1  -55.90793    136.073        0.0678        -0.722      10
   2  -55.92209    133.359        0.0762        -0.551      11
   3  -55.94126    128.813        0.0768        -0.268      10
   4  -55.94242    125.054        0.0388         0.274       9
   5  -55.94524    127.088        0.0144         0.086      10

VASP's OSZICAR for Ca2SCl2, on the final 7×7×3 k-mesh:
       N       E                     dE             d eps       ncg     rms          rms(c)
DAV:   1    -0.559907652669E+02   -0.55991E+02   -0.14902E+00  4312   0.638E+00    0.186E+00
DAV:   2    -0.559529627952E+02    0.37802E-01   -0.10918E-01  5464   0.243E+00    0.131E+00
DAV:   3    -0.559469403252E+02    0.60225E-02   -0.34559E-02  5576   0.830E-01    0.336E-01
DAV:   4    -0.559463595995E+02    0.58073E-03   -0.48686E-03  5592   0.420E-01    0.287E-01
DAV:   5    -0.559462092664E+02    0.15033E-03   -0.32964E-04  5760   0.107E-01    0.185E-01
DAV:   6    -0.559461072982E+02    0.10197E-03   -0.17680E-04  5560   0.775E-02    0.251E-02
DAV:   7    -0.559460994356E+02    0.78626E-05   -0.42726E-05  5592   0.376E-02    0.278E-02
DAV:   8    -0.559461013548E+02   -0.19191E-05   -0.10169E-05  5304   0.161E-02    0.755E-03
DAV:   9    -0.559461010429E+02    0.31186E-06   -0.88383E-07  2808   0.720E-03
   1 F= -.55946101E+02 E0= -.55946101E+02  d E =-.447506E-36
